# A search under pressure: Lu9Nb2Tl

DFT here is VASP in r²SCAN+rVV10.

Lu at 5 GPa, as DFT relaxed it:
P63/mmc; a 3.406, b 3.406, c 5.237, α 90.0, β 90.0, γ 120.0
Lu 2d 0.333 0.667 0.750
Lu has 12 neighbours at 3.27–3.41 Å.

VASP's OSZICAR for Lu at 5 GPa, and the stress from its OUTCAR, to which the script adds a correction for the finite basis (the Pulay stress):
       N       E                     dE             d eps       ncg     rms          rms(c)
DAV:   1    -0.745267523677E+02   -0.74527E+02   -0.63197E-01  6776   0.593E+00    0.701E-01
DAV:   2    -0.745159310203E+02    0.10821E-01   -0.80314E-02  7424   0.314E+00    0.215E-01
DAV:   3    -0.745187170923E+02   -0.27861E-02   -0.55874E-03  6944   0.457E-01    0.170E-01
DAV:   4    -0.745209790586E+02   -0.22620E-02   -0.20101E-03  7864   0.243E-01    0.628E-02
DAV:   5    -0.745211446672E+02   -0.16561E-03   -0.99654E-05  6464   0.838E-02    0.225E-02
DAV:   6    -0.745212048432E+02   -0.60176E-04   -0.14070E-05  6992   0.218E-02    0.368E-03
DAV:   7    -0.745211917167E+02    0.13127E-04   -0.17521E-06  5768   0.757E-03    0.126E-03
DAV:   8    -0.745211926607E+02   -0.94407E-06   -0.12263E-07  3552   0.280E-03    0.759E-04
DAV:   9    -0.745211943977E+02   -0.17369E-05   -0.71830E-08  2992   0.150E-03    0.126E-04
DAV:  10    -0.745211932200E+02    0.11777E-05   -0.29785E-08  2952   0.923E-04    0.101E-04
DAV:  11    -0.745211929375E+02    0.28245E-06   -0.11098E-08  2840   0.511E-04
   1 F= -.74521193E+02 E0= -.74513135E+02  d E =-.161160E-01
  in kB      47.02712    47.02712    53.91655    -0.00000     0.00000    -0.00000
  external pressure =       49.32 kB  Pullay stress =        0.00 kB

Lu5Tl3 at 5 GPa, as DFT relaxed it:
C2/m; a 8.586, b 14.906, c 6.225, α 90.0, β 90.8, γ 90.0
Lu 8j 0.617 0.883 0.248
Lu 4i 0.269 0.000 0.254
Lu 4g 0.000 0.844 0.000
Lu 4h 0.000 0.823 0.500
Tl 8j 0.799 0.700 0.234
Tl 4i 0.902 0.000 0.281
Lu has 12 to 15 neighbours at 2.99–3.85 Å; Tl has 8 or 9 neighbours at 2.99–3.52 Å.

VASP's OSZICAR for Lu5Tl3 at 5 GPa, and the stress from its OUTCAR, to which the script adds a correction for the finite basis (the Pulay stress):
       N       E                     dE             d eps       ncg     rms          rms(c)
DAV:   1    -0.694630820302E+03   -0.69463E+03   -0.59336E+00 24885   0.194E+01    0.165E+00
DAV:   2    -0.694605960778E+03    0.24860E-01   -0.10648E+00 32580   0.693E+00    0.870E-01
DAV:   3    -0.694624094026E+03   -0.18133E-01   -0.15541E-01 27735   0.314E+00    0.645E-01
DAV:   4    -0.694638967063E+03   -0.14873E-01   -0.79793E-02 28470   0.293E+00    0.492E-01
DAV:   5    -0.694644407697E+03   -0.54406E-02   -0.14443E-02 23370   0.262E+00    0.156E-01
DAV:   6    -0.694648902022E+03   -0.44943E-02   -0.25730E-02 27630   0.937E-01    0.107E-01
DAV:   7    -0.694649424253E+03   -0.52223E-03   -0.46314E-03 27480   0.750E-01    0.475E-02
DAV:   8    -0.694649825745E+03   -0.40149E-03   -0.23320E-03 27075   0.558E-01    0.375E-02
DAV:   9    -0.694649972194E+03   -0.14645E-03   -0.98915E-04 22530   0.476E-01    0.245E-02
DAV:  10    -0.694650153306E+03   -0.18111E-03   -0.12441E-03 22785   0.210E-01    0.913E-03
DAV:  11    -0.694650192231E+03   -0.38925E-04   -0.68527E-04 17520   0.171E-01    0.170E-02
DAV:  12    -0.694650219824E+03   -0.27593E-04   -0.13004E-04 18825   0.770E-02    0.715E-03
DAV:  13    -0.694650250799E+03   -0.30975E-04   -0.61788E-05 16710   0.576E-02    0.765E-03
DAV:  14    -0.694650256648E+03   -0.58489E-05   -0.91401E-06 13905   0.572E-02    0.241E-03
DAV:  15    -0.694650262509E+03   -0.58606E-05   -0.14198E-05 14775   0.285E-02    0.912E-04
DAV:  16    -0.694650260932E+03    0.15770E-05   -0.43434E-06 11985   0.134E-02
   1 F= -.69465026E+03 E0= -.69462208E+03  d E =-.563701E-01
  in kB      48.87157    47.87817    48.27900     0.00000    -0.00000    -0.38798
  external pressure =       48.34 kB  Pullay stress =        0.00 kB

Nb at 5 GPa, as DFT relaxed it:
Im-3m; a 3.268, b 3.268, c 3.268, α 90.0, β 90.0, γ 90.0
Nb 2a 0.000 0.000 0.000
Nb has 14 neighbours at 2.83–3.27 Å.

VASP's OSZICAR for Nb at 5 GPa, and the stress from its OUTCAR, to which the script adds a correction for the finite basis (the Pulay stress):
       N       E                     dE             d eps       ncg     rms          rms(c)
DAV:   1    -0.259516335097E+02   -0.25952E+02   -0.52896E-01  7096   0.681E+00    0.172E+01
DAV:   2    -0.259237800850E+02    0.27853E-01   -0.16652E-02  7592   0.182E+00    0.811E+00
DAV:   3    -0.259184964678E+02    0.52836E-02   -0.96296E-03  8240   0.108E+00    0.212E-01
DAV:   4    -0.259183630409E+02    0.13343E-03   -0.70807E-04  7648   0.315E-01    0.510E-01
DAV:   5    -0.259183796492E+02   -0.16608E-04   -0.21629E-05  6464   0.265E-02    0.325E-01
DAV:   6    -0.259184024507E+02   -0.22802E-04   -0.23929E-05  5728   0.285E-02    0.264E-02
DAV:   7    -0.259184027672E+02   -0.31644E-06   -0.13543E-06  6544   0.843E-03    0.253E-02
DAV:   8    -0.259184033553E+02   -0.58812E-06   -0.20777E-08  4264   0.126E-03    0.303E-03
DAV:   9    -0.259184034629E+02   -0.10762E-06   -0.74668E-09  4040   0.738E-04
   1 F= -.25918403E+02 E0= -.25914434E+02  d E =-.793842E-02
  in kB      41.63849    41.63849    41.63849    -0.00000    -0.00000    -0.00000
  external pressure =       41.64 kB  Pullay stress =        0.00 kB
